# The study of a defect for F2-1: TiSi3PbSe9

Its self-consistent runs, the preliminary ones and those for corrections included. Energies and band edges depend on the cutoff and k-points, and different programs and functionals share no zero. A gap that is reported also takes in k-points off these meshes
| Program | Functional | Cutoff (eV) | Cell | Å³/atom | k-points | Energy (eV) | Band edges on its mesh (eV) | Pressure (GPa) | Largest force (eV/Å) |
| --- | --- | --- | --- | --- | --- | --- | --- | --- | --- |
| Our DFT code | r2scan+rvv10 | 500 | Pb4Ti4Si12Se36 | 26.591 | 5 | −262549.63234 | 6.0089 6.8569 | −0.054 | 0.0220 |
| Our DFT code | r2scan+rvv10 | 500 | Pb4Ti4Si12Se36 | 26.512 | 10 | −262549.63658 | 6.0537 6.8892 | −0.001 | 0.0016 |
| Our DFT code | r2scan+rvv10 | 500 | Pb4Ti4Si12Se36 | 26.512 | 20 | −262549.63538 | 6.0561 6.8883 | −0.000 | 0.0015 |
| Our DFT code | r2scan+rvv10 | 500 | Pb4Ti4Si12Se36 | 26.512 | 19 | −262549.63509 | 6.0561 6.8888 | −0.000 | 0.0014 |
| Our DFT code | r2scan (the frozen core as stored) | 500 | Pb4Ti4Si12Se36 | 26.512 | 5 | −262618.93900 | 6.0644 6.9050 | 0.685 | 0.0732 |
| Our DFT code | r2scan (the frozen core as stored) | 500 | Pb4Ti4Si12Se36 | 26.512 | 19 | −262618.93918 | 6.0672 6.9056 | 0.685 | 0.0738 |
| Our DFT code | r2scan (the frozen core as stored) | 500 | Pb4Ti4Si12Se36 | 26.512 | 19 | −262618.93918 | 6.0672 6.9056 |  |  |
| Our DFT code | hse06 (the frozen core as stored) | 500 | Pb4Ti4Si12Se36 | 26.512 | 2 | −262245.03434 | 5.8615 7.2412 |  |  |
| Our DFT code | r2scan (the frozen core as stored) | 500 | Pb4Ti4Si12Se36 | 26.512 | 11 | −262618.93877 | 6.0646 6.9048 | 0.685 | 0.0739 |
| VASP | r2scan | 420 | Pb4Ti4Si12Se36 | 26.512 | 11 | −933.71204 |  | 0.704 | 0.0540 |
| VASP | r2scan+rvv10 | 420 | Pb4Ti4Si12Se36 | 26.512 | 11 | −924.47482 |  | 0.082 | 0.0440 |
| Our DFT code | r2scan | 500 | Pb4Ti4Si12Se36 | 26.512 | 5 | −262618.93388 | 6.0675 6.9083 | 0.731 | 0.0578 |
| Our DFT code | r2scan | 500 | Pb4Ti4Si12Se36 | 26.512 | 19 | −262618.93405 | 6.0703 6.9089 | 0.731 | 0.0583 |
| Our DFT code | r2scan | 500 | Pb4Ti4Si12Se36 | 26.512 | 11 | −262618.93365 | 6.0677 6.9080 |  |  |
| VASP | r2scan+rvv10 (spin) | 420 | O2 | 764.940 | 1 | −11.34130 |  | −0.025 | 1.5171 |
| VASP | r2scan+rvv10 | 420 | Pb1 | 31.126 | 72 | −55.89972 |  | −0.529 | 0.0000 |
| VASP | r2scan+rvv10 | 420 | Si2 | 20.168 | 22 | −17.40455 |  | −0.678 | 0.0000 |
| VASP | r2scan+rvv10 | 420 | Ti2 | 17.303 | 120 | −25.39404 |  | −0.766 | 0.0000 |
| Our DFT code | r2scan+rvv10 (spin) | 500 | Si4Se8 | 28.550 | 14 | −46374.91010 | 3.8923 6.7499 | −0.644 | 0.0565 |
| Our DFT code | r2scan+rvv10 | 500 | Si4Se8 | 26.751 | 9 | −46374.98345 | 4.6662 7.4173 | −0.075 | 0.0313 |
| Our DFT code | r2scan+rvv10 | 500 | Si4Se8 | 26.598 | 9 | −46374.98595 | 4.7342 7.4700 | −0.007 | 0.0026 |
| Our DFT code | r2scan+rvv10 | 500 | Si4Se8 | 26.598 | 44 | −46374.98987 | 4.7450 7.3357 | −0.010 | 0.0036 |
| Our DFT code | r2scan+rvv10 (spin) | 500 | Ti1Se2 | 23.178 | 28 | −13461.18686 |  | −1.145 | 0.0436 |
| Our DFT code | r2scan+rvv10 | 500 | Ti1Se2 | 22.038 | 31 | −13461.20893 |  | 0.005 | 0.0022 |
| Our DFT code | r2scan+rvv10 (spin) | 420 | Ti1Se2 | 22.038 | 69 | −13461.20657 |  | 0.045 | 0.0128 |
| Our DFT code | r2scan+rvv10 | 420 | Ti1Se2 | 22.038 | 69 | −13461.20657 |  | 0.044 | 0.0130 |
| Our DFT code | r2scan+rvv10 | 500 | Ti1Se2 | 22.038 | 348 | −13461.20764 |  | 0.072 | 0.0132 |
| Our DFT code | r2scan+rvv10 (spin) | 420 | Ti1Se2 | 22.038 | 69 | −13460.69168 |  | 0.454 | 0.2330 |
| Our DFT code | r2scan+rvv10 (spin) | 500 | Si4Pb8Se16 | 30.425 | 6 | −185541.20565 | 5.5665 7.6913 | −0.979 | 0.0834 |
| Our DFT code | r2scan+rvv10 | 500 | Si4Pb8Se16 | 28.363 | 6 | −185541.43878 | 6.5296 8.4019 | −0.014 | 0.0216 |
| Our DFT code | r2scan+rvv10 | 500 | Si4Pb8Se16 | 28.365 | 6 | −185541.43970 | 6.5234 8.4214 | −0.000 | 0.0058 |
| Our DFT code | r2scan+rvv10 | 500 | Si4Pb8Se16 | 28.365 | 20 | −185541.45396 | 6.5228 8.4212 | −0.009 | 0.0083 |
| Our DFT code | r2scan+rvv10 (spin) | 500 | Si3O6 | 12.652 | 19 | −5337.09264 | 2.0017 8.5000 | −0.926 | 0.0252 |
| Our DFT code | r2scan+rvv10 | 500 | Si3O6 | 12.435 | 13 | −5337.10294 | 2.1480 8.7228 | −0.182 | 0.0295 |
| Our DFT code | r2scan+rvv10 | 500 | Si3O6 | 12.435 | 55 | −5337.10296 | 2.1682 8.7228 | −0.182 | 0.0295 |

Its other runs
| Program | Run | Functional | Cutoff or basis | Atoms | k-mesh | Charge | Energy (eV) | Levels round the gap (eV) |
| --- | --- | --- | --- | --- | --- | --- | --- | --- |
| VASP | supercell | pbesol | 300 eV | 112 | one point |  | −572.88781 | 2.326 2.422 3.155 3.184 |
| VASP | supercell | pbesol | 300 eV | 112 | one point |  | −576.64685 | 2.292 2.377 3.117 3.145 |
| VASP | supercell | pbesol | 300 eV | 112 | one point |  | −577.19096 | 2.277 2.375 3.099 3.133 |
| VASP | supercell | pbesol | 300 eV | 112 | one point |  | −576.45970 | 2.303 2.377 3.084 3.137 |
| VASP | supercell | pbesol | 300 eV | 112 | one point | +2 | −581.98458 | 2.253 2.321 2.426 3.089 |
| VASP | supercell | pbesol | 300 eV | 112 | one point | +2 | −581.98980 | 2.254 2.327 2.433 3.094 |
| VASP | supercell | pbesol | 300 eV | 112 | one point | +2 | −582.61177 | 2.327 2.407 3.047 3.127 |
| VASP | supercell | pbesol | 300 eV | 112 | one point | -2 | −570.83462 | 2.439 3.252 3.299 3.320 |
| VASP | supercell | pbesol | 300 eV | 112 | one point | -2 | −570.83672 | 2.443 3.259 3.306 3.327 |
| VASP | supercell | pbesol | 300 eV | 112 | one point | -2 | −570.83599 | 2.442 3.256 3.304 3.325 |
| VASP | supercell | pbesol | 300 eV | 112 | one point | -2 | −570.83608 | 2.440 3.251 3.298 3.320 |
| VASP | supercell | pbesol | 300 eV | 112 | one point | -2 | −570.83549 | 2.441 3.253 3.301 3.322 |
| VASP | supercell | pbesol | 300 eV | 112 | one point |  | −577.14613 | 2.320 2.437 3.127 3.147 |
| VASP | supercell | pbesol | 300 eV | 112 | one point | -1 | −574.09240 | 2.403 3.103 3.155 3.157; 2.308 2.410 3.262 3.306 |
| VASP | supercell | pbesol | 300 eV | 112 | one point | -1 | −574.09193 | 2.405 3.100 3.153 3.156; 2.308 2.413 3.256 3.299 |
| VASP | supercell | pbesol | 300 eV | 112 | one point | +1 | −579.58022 | 2.265 2.367 3.080 3.113; 2.258 2.291 2.397 3.088 |
| VASP | supercell | pbesol | 300 eV | 112 | one point | +1 | −579.59272 | 2.391 3.007 3.127 3.179; 2.330 2.395 3.140 3.200 |
| VASP | supercell | pbesol | 300 eV | 112 | one point | +1 | −579.58013 | 2.269 2.372 3.084 3.118; 2.258 2.295 2.402 3.092 |
| VASP | supercell | r2scan+rvv10 | 420 eV | 112 | one point |  | −1849.02311 | 2.335 2.441 3.412 3.451 |
| VASP | supercell | r2scan+rvv10 | 420 eV | 112 | one point |  | −1843.65687 | 2.279 2.388 3.351 3.395 |
| VASP | supercell | r2scan+rvv10 | 420 eV | 112 | one point | +2 | −1849.05414 | 2.346 2.415 3.295 3.354 |
| VASP | supercell distorted for a carrier | pbesol | 300 eV | 112 | one point |  | −577.07601 | 2.361 2.508 3.157 3.196 |
| VASP | supercell | pbesol | 300 eV | 112 | one point |  | −572.88382 | 2.321 2.418 3.157 3.182 |
